# More states and competing phases in DFT: LiGaPdI4

DFT here is VASP in r²SCAN+rVV10.

S5, as DFT relaxed it:
P1; a 8.455, b 8.455, c 24.056, α 90.3, β 90.3, γ 90.7
Li 0.507 0.779 0.245
Li 0.754 0.504 0.372
Li 0.236 0.502 0.121
Li 0.503 0.230 0.997
Li 0.502 0.767 0.747
Li 0.773 0.498 0.872
Li 0.224 0.497 0.624
Li 0.498 0.253 0.497
Ga 0.275 0.007 0.121
Ga 0.781 0.955 0.377
Ga 0.004 0.271 0.997
Ga 0.999 0.733 0.239
Ga 0.270 0.005 0.631
Ga 0.732 0.999 0.873
Ga 0.047 0.222 0.493
Ga 0.997 0.728 0.749
Pd 0.811 0.192 0.435
Pd 0.983 0.962 0.303
Pd 0.038 0.039 0.059
Pd 0.040 0.976 0.181
Pd 0.967 0.035 0.935
Pd 0.964 0.965 0.811
Pd 0.041 0.020 0.567
Pd 0.027 0.963 0.689
I 0.240 0.541 0.247
I 0.757 0.472 0.496
I 0.474 0.247 0.120
I 0.534 0.770 0.371
I 0.280 0.044 0.251
I 0.024 0.739 0.381
I 0.733 0.962 0.004
I 0.967 0.277 0.128
I 0.531 0.246 0.373
I 0.468 0.765 0.122
I 0.757 0.537 0.247
I 0.245 0.469 0.997
I 0.737 0.039 0.239
I 0.964 0.729 0.115
I 0.034 0.265 0.361
I 0.265 0.980 0.489
I 0.238 0.535 0.748
I 0.766 0.468 0.996
I 0.466 0.246 0.623
I 0.534 0.757 0.872
I 0.274 0.039 0.755
I 0.040 0.730 0.879
I 0.738 0.969 0.509
I 0.964 0.266 0.631
I 0.535 0.237 0.874
I 0.462 0.763 0.623
I 0.757 0.529 0.749
I 0.232 0.470 0.498
I 0.726 0.036 0.742
I 0.959 0.723 0.618
I 0.041 0.270 0.865
I 0.272 0.963 0.990
Li has 6 I at 2.86–3.18 Å; Ga has 2 or 3 I at 2.60–2.99 Å; Pd has 4 I at 2.67–3.01 Å; Ga–Pd contacts of 2.45–2.48 Å.

The relaxation of S5 on the coarser k-mesh, printed by the script:
step    energy/eV  volume/Å³  force/(eV/Å)  pressure/GPa  cycles
   1  -1105.92277   1671.002        0.1558         1.071      23
   2  -1106.02108   1704.644        0.1522         0.761      12
   3  -1106.07551   1744.496         0.057        -0.166      19
   4  -1106.09143   1725.827        0.0245        -0.023      15
   5  -1106.08937   1719.396        0.0332         0.087      13

VASP's OSZICAR for S5, on the final 3×3×1 k-mesh:
       N       E                     dE             d eps       ncg     rms          rms(c)
DAV:   1    -0.110636156514E+04   -0.11064E+04   -0.13943E+01  4080   0.128E+01    0.958E+00
DAV:   2    -0.110621364269E+04    0.14792E+00   -0.11454E+00  4860   0.943E+00    0.628E+00
DAV:   3    -0.110624359087E+04   -0.29948E-01   -0.35319E-01  4664   0.416E+00    0.419E+00
DAV:   4    -0.110624937331E+04   -0.57824E-02   -0.14116E-01  5356   0.168E+00    0.379E+00
DAV:   5    -0.110625299032E+04   -0.36170E-02   -0.57610E-02  5575   0.653E-01    0.370E+00
DAV:   6    -0.110625449933E+04   -0.15090E-02   -0.35332E-02  5724   0.453E-01    0.270E+00
DAV:   7    -0.110625080989E+04    0.36894E-02   -0.24843E-02  5034   0.158E+00    0.545E-01
DAV:   8    -0.110624954675E+04    0.12631E-02   -0.80036E-03  4508   0.107E+00    0.354E-01
DAV:   9    -0.110624903380E+04    0.51295E-03   -0.35380E-03  5333   0.245E-01    0.192E-01
DAV:  10    -0.110624896600E+04    0.67802E-04   -0.11198E-03  4556   0.887E-02    0.132E-01
DAV:  11    -0.110624897099E+04   -0.49880E-05   -0.34049E-04  4740   0.748E-02    0.115E-01
DAV:  12    -0.110624878175E+04    0.18924E-03   -0.45847E-05  2804   0.452E-02    0.666E-02
DAV:  13    -0.110624900198E+04   -0.22023E-03   -0.17545E-05  2452   0.313E-02    0.962E-02
DAV:  14    -0.110624886493E+04    0.13705E-03   -0.11195E-05  2460   0.249E-02    0.157E-02
DAV:  15    -0.110624886098E+04    0.39535E-05   -0.93266E-06  2460   0.129E-02
   1 F= -.11062489E+04 E0= -.11062489E+04  d E =-.632850E-18

S6, as DFT relaxed it:
P1; a 8.490, b 8.515, c 23.806, α 90.3, β 91.1, γ 90.2
Li 0.505 0.235 0.244
Li 0.247 0.498 0.375
Li 0.781 0.502 0.120
Li 0.504 0.774 0.996
Li 0.480 0.231 0.744
Li 0.221 0.506 0.871
Li 0.769 0.477 0.615
Li 0.502 0.735 0.487
Ga 0.743 0.008 0.122
Ga 0.294 0.011 0.371
Ga 0.000 0.735 0.998
Ga 0.004 0.273 0.254
Ga 0.700 0.999 0.630
Ga 0.265 0.999 0.873
Ga 0.944 0.769 0.486
Ga 0.990 0.272 0.749
Pd 0.188 0.780 0.538
Pd 0.057 0.024 0.312
Pd 0.970 0.974 0.058
Pd 0.978 0.049 0.185
Pd 0.030 0.963 0.933
Pd 0.031 0.033 0.809
Pd 0.926 0.956 0.570
Pd 0.953 0.041 0.687
I 0.767 0.471 0.243
I 0.272 0.496 0.494
I 0.546 0.767 0.120
I 0.495 0.246 0.366
I 0.753 0.960 0.254
I 0.979 0.274 0.373
I 0.271 0.041 0.002
I 0.046 0.736 0.126
I 0.477 0.759 0.367
I 0.541 0.241 0.120
I 0.242 0.469 0.247
I 0.762 0.538 0.995
I 0.281 0.967 0.236
I 0.043 0.274 0.112
I 0.992 0.748 0.374
I 0.733 0.015 0.482
I 0.747 0.464 0.742
I 0.239 0.540 0.994
I 0.498 0.762 0.612
I 0.459 0.241 0.870
I 0.708 0.959 0.750
I 0.953 0.272 0.876
I 0.253 0.038 0.483
I 0.017 0.719 0.633
I 0.462 0.762 0.871
I 0.516 0.240 0.616
I 0.229 0.467 0.747
I 0.765 0.519 0.493
I 0.261 0.963 0.738
I 0.034 0.256 0.612
I 0.955 0.731 0.861
I 0.731 0.039 0.987
Li has 6 I at 2.83–3.35 Å; Ga has 2 or 3 I at 2.60–3.09 Å; Pd has 3 or 4 I at 2.63–3.15 Å; Ga–Pd contacts of 2.40–2.47 Å.

The relaxation of S6 on the coarser k-mesh, printed by the script:
step    energy/eV  volume/Å³  force/(eV/Å)  pressure/GPa  cycles
   1   -1105.8214   1666.395        0.1522         1.089      20
   2  -1105.93046   1699.942        0.1493         0.735      12
   3  -1105.99606   1734.709        0.0379        -0.073      17
   4   -1106.0016   1724.353        0.0241        -0.009      15
   5  -1105.99888   1717.105        0.0258         0.114      14
   6  -1106.00169   1720.677        0.0195         0.056      21

VASP's OSZICAR for S6, on the final 3×3×1 k-mesh:
       N       E                     dE             d eps       ncg     rms          rms(c)
DAV:   1    -0.110626983331E+04   -0.11063E+04   -0.13739E+01  4080   0.132E+01    0.827E+00
DAV:   2    -0.110611525724E+04    0.15458E+00   -0.18466E+00  4750   0.107E+01    0.762E+00
DAV:   3    -0.110613723544E+04   -0.21978E-01   -0.41628E-01  4730   0.291E+00    0.609E+00
DAV:   4    -0.110615409883E+04   -0.16863E-01   -0.15924E-01  5500   0.212E+00    0.543E+00
DAV:   5    -0.110615741606E+04   -0.33172E-02   -0.63078E-02  5080   0.134E+00    0.374E+00
DAV:   6    -0.110615235448E+04    0.50616E-02   -0.71267E-02  5320   0.155E+00    0.217E+00
DAV:   7    -0.110615378627E+04   -0.14318E-02   -0.20404E-02  4850   0.562E-01    0.180E+00
DAV:   8    -0.110614858939E+04    0.51969E-02   -0.15056E-02  5450   0.723E-01    0.321E-01
DAV:   9    -0.110614980297E+04   -0.12136E-02   -0.55861E-03  4910   0.383E-01    0.629E-01
DAV:  10    -0.110614968201E+04    0.12096E-03   -0.13412E-03  4870   0.113E-01    0.532E-01
DAV:  11    -0.110614975731E+04   -0.75298E-04   -0.49471E-04  4600   0.428E-02    0.712E-01
DAV:  12    -0.110615004500E+04   -0.28769E-03   -0.74339E-05  3190   0.347E-02    0.900E-01
DAV:  13    -0.110615100656E+04   -0.96157E-03   -0.38484E-04  4490   0.157E-01    0.136E+00
DAV:  14    -0.110614993433E+04    0.10722E-02   -0.23718E-04  4120   0.153E-01    0.744E-01
DAV:  15    -0.110614898370E+04    0.95063E-03   -0.65081E-04  4810   0.134E-01    0.161E-01
DAV:  16    -0.110614897345E+04    0.10244E-04   -0.71554E-05  3250   0.255E-02
   1 F= -.11061490E+04 E0= -.11061490E+04  d E =-.594278E-46

S7, as DFT relaxed it:
P1; a 11.863, b 11.979, c 12.237, α 89.9, β 89.8, γ 90.0
Li 0.357 0.860 0.485
Li 0.358 0.134 0.735
Li 0.633 0.858 0.237
Li 0.630 0.128 0.987
Li 0.858 0.358 0.493
Li 0.359 0.639 0.740
Li 0.127 0.354 0.240
Li 0.123 0.635 0.997
Ga 0.860 0.123 0.233
Ga 0.632 0.362 0.742
Ga 0.862 0.858 0.978
Ga 0.634 0.622 0.491
Ga 0.365 0.625 0.242
Ga 0.121 0.862 0.734
Ga 0.362 0.360 0.995
Ga 0.123 0.126 0.484
Pd 0.493 0.459 0.866
Pd 0.023 0.999 0.613
Pd 0.959 0.989 0.109
Pd 0.496 0.524 0.368
Pd 0.999 0.965 0.863
Pd 0.529 0.490 0.614
Pd 0.465 0.496 0.113
Pd 0.989 0.025 0.363
I 0.608 0.840 0.488
I 0.380 0.142 0.988
I 0.639 0.104 0.237
I 0.346 0.884 0.735
I 0.838 0.110 0.503
I 0.605 0.645 0.752
I 0.149 0.880 0.003
I 0.379 0.342 0.250
I 0.603 0.144 0.741
I 0.383 0.843 0.242
I 0.345 0.106 0.490
I 0.641 0.882 0.990
I 0.608 0.339 0.474
I 0.147 0.107 0.228
I 0.842 0.879 0.730
I 0.376 0.651 0.979
I 0.106 0.345 0.485
I 0.883 0.643 0.991
I 0.145 0.605 0.240
I 0.848 0.380 0.735
I 0.336 0.609 0.501
I 0.112 0.150 0.751
I 0.650 0.379 0.001
I 0.879 0.842 0.255
I 0.112 0.644 0.746
I 0.880 0.341 0.241
I 0.850 0.601 0.484
I 0.142 0.384 0.993
I 0.107 0.840 0.481
I 0.646 0.608 0.225
I 0.338 0.382 0.727
I 0.880 0.148 0.976
Li has 6 I at 2.86–3.11 Å; Ga has 2 or 3 I at 2.57–3.13 Å; Pd has 4 I at 2.66–3.03 Å; Ga–Pd contacts of 2.47 Å.

The relaxation of S7 on the coarser k-mesh, printed by the script:
step    energy/eV  volume/Å³  force/(eV/Å)  pressure/GPa  cycles
   1  -1105.20044   1667.581        0.1149         1.228      25
   2  -1105.34517   1701.153        0.1198         0.861      11
   3  -1105.42938   1733.903        0.0483         0.221      13
   4  -1105.44663   1738.952        0.0297         0.022      12

VASP's OSZICAR for S7, on the final 2×2×2 k-mesh:
       N       E                     dE             d eps       ncg     rms          rms(c)
DAV:   1    -0.110624308050E+04   -0.11062E+04   -0.14537E+01  6690   0.134E+01    0.890E+00
DAV:   2    -0.110603999013E+04    0.20309E+00   -0.16128E+00  7782   0.101E+01    0.746E+00
DAV:   3    -0.110606140512E+04   -0.21415E-01   -0.43009E-01  7530   0.296E+00    0.543E+00
DAV:   4    -0.110607387641E+04   -0.12471E-01   -0.14489E-01  9231   0.126E+00    0.486E+00
DAV:   5    -0.110607743485E+04   -0.35584E-02   -0.41258E-02  8445   0.842E-01    0.374E+00
DAV:   6    -0.110607695943E+04    0.47542E-03   -0.44807E-02  8511   0.115E+00    0.164E+00
DAV:   7    -0.110607470893E+04    0.22505E-02   -0.14479E-02  7746   0.837E-01    0.975E-01
DAV:   8    -0.110607298414E+04    0.17248E-02   -0.75522E-03  8421   0.514E-01    0.517E-01
DAV:   9    -0.110607247129E+04    0.51285E-03   -0.25204E-03  7935   0.190E-01    0.223E-01
DAV:  10    -0.110607249609E+04   -0.24797E-04   -0.12554E-03  8007   0.841E-02    0.268E-01
DAV:  11    -0.110607219430E+04    0.30179E-03   -0.23127E-04  6825   0.563E-02    0.110E-01
DAV:  12    -0.110607239764E+04   -0.20334E-03   -0.31857E-05  4218   0.397E-02    0.212E-01
DAV:  13    -0.110607200676E+04    0.39088E-03   -0.58542E-05  4938   0.511E-02    0.966E-02
DAV:  14    -0.110607227279E+04   -0.26603E-03   -0.15056E-05  3894   0.288E-02    0.107E-01
DAV:  15    -0.110607214381E+04    0.12899E-03   -0.87598E-06  3858   0.174E-02    0.180E-02
DAV:  16    -0.110607213274E+04    0.11064E-04   -0.65029E-06  3813   0.135E-02
   1 F= -.11060721E+04 E0= -.11060721E+04  d E =-.667116E-37
